# Phonons of SnBr2 in DFT: GdHoScSnBr11

Calculated with VASP (r²SCAN+rVV10) and phonopy.

## The displacements

| Run | Atom | Displacement (Å) | Energy above the undisplaced cell (meV) | Restoring force over displacement (eV/Å²) | Electronic steps |
| --- | --- | --- | --- | --- | --- |
| 1 | Br 1 | 0.0143 0.0140 0.0000 | 0.63 | 3.430 | 13 |
| 2 | Br 1 | 0.0000 0.0125 0.0156 | 1.07 | 2.698 | 16 |
| 3 | Br 17 | 0.0143 0.0140 0.0000 | −0.16 | 2.455 | 14 |
| 4 | Br 17 | 0.0000 0.0125 0.0156 | −1.06 | 2.689 | 18 |
| 5 | Sn 33 | 0.0143 0.0140 0.0000 | 0.04 | 4.038 | 17 |
| 6 | Sn 33 | 0.0000 0.0125 0.0156 | 1.22 | 3.043 | 13 |
| 7 | Br 1 | −0.0143 −0.0140 0.0000 | 0.76 | 3.470 | 13 |
| 8 | Br 1 | 0.0000 −0.0125 −0.0156 | 0.03 | 2.754 | 13 |
| 9 | Br 17 | −0.0143 −0.0140 0.0000 | 1.11 | 2.361 | 12 |
| 10 | Br 17 | 0.0000 −0.0125 −0.0156 | 2.16 | 2.799 | 14 |
| 11 | Sn 33 | −0.0143 −0.0140 0.0000 | 1.52 | 3.760 | 15 |
| 12 | Sn 33 | 0.0000 −0.0125 −0.0156 | −0.03 | 2.881 | 13 |

## The run that the report quotes

```
DAV:  11    -0.847578061867E+03    0.59974E-04   -0.57465E-05   976   0.773E-02    0.768E-03
DAV:  12    -0.847578054130E+03    0.77378E-05   -0.27468E-06   440   0.211E-02    0.561E-03
DAV:  13    -0.847578041066E+03    0.13063E-04   -0.12981E-06   400   0.334E-02    0.199E-03
DAV:  14    -0.847578038775E+03    0.22910E-05   -0.28703E-06   416   0.184E-02    0.136E-03
DAV:  15    -0.847578034117E+03    0.46587E-05   -0.14304E-06   400   0.164E-02    0.970E-04
DAV:  16    -0.847578032011E+03    0.21060E-05   -0.10312E-06   400   0.143E-02    0.765E-04
DAV:  17    -0.847578030651E+03    0.13595E-05   -0.87450E-07   376   0.126E-02
   1 F= -.84757803E+03 E0= -.84757803E+03  d E =-.356995E-15
```

```
  FREE ENERGIE OF THE ION-ELECTRON SYSTEM (eV)
  ---------------------------------------------------
  free  energy   TOTEN  =      -847.57803065 eV

  energy  without entropy=     -847.57803065  energy(sigma->0) =     -847.57803065
 POSITION                                       TOTAL-FORCE (eV/Angst)
 -----------------------------------------------------------------------------------
      5.70673     13.63443      5.76852         0.045524      0.004798     -0.043415
     -2.84919     17.82964      5.76852         0.007195     -0.000374     -0.036056
     -2.84919     13.63443      5.76852         0.004958     -0.000648     -0.035255
     -2.84919      9.43922      5.76852         0.004222     -0.001881     -0.032758
      2.84919     15.73204      4.69136        -0.005114      0.005558      0.032155
      2.84919     11.53683      4.69136         0.002277      0.000653      0.031313
      2.84919      7.34162      4.69136        -0.005289     -0.001668      0.033768
     -5.70673     11.53683      4.69136        -0.006530     -0.002925      0.037520
      1.42877     13.63443      9.92130         0.003809      0.000661      0.037881
      1.42877      9.43922      9.92130         0.003624     -0.000687      0.035742
      1.42877     22.02485      9.92130         0.003569      0.000840      0.033250
      1.42877     17.82964      9.92130         0.007988     -0.000324      0.033729
     -1.42877      7.34162      0.53858        -0.006319      0.000961     -0.032177
     -1.42877      3.14641      0.53858        -0.005645     -0.000762     -0.034171
     -1.42877     15.73204      0.53858        -0.005000     -0.001662     -0.033722
     -1.42877     11.53683      0.53858        -0.005521      0.000816     -0.034831
     -0.09696      5.24401      3.33674         0.042278      0.000468      0.105400
     -0.09696     17.82964      3.33674         0.043813     -0.001571      0.104349
     -0.09696     13.63443      3.33674         0.043877      0.000539      0.103206
     -0.09696      9.43922      3.33674         0.042205      0.000140      0.104151
      0.09696     15.73204      7.12313        -0.043011      0.001693     -0.103313
      0.09696     11.53683      7.12313        -0.048298     -0.003549     -0.098502
      0.09696      7.34162      7.12313        -0.044389     -0.001322     -0.104207
      0.09696     19.92725      7.12313        -0.043166      0.001990     -0.104644
      4.18099     13.63443      1.89320         0.044393      0.002476     -0.104080
      4.18099      9.43922      1.89320         0.045743      0.001037     -0.104538
     -4.37492     13.63443      1.89320         0.043630     -0.001479     -0.104081
     -4.37492      9.43922      1.89320         0.044955     -0.003552     -0.102804
      4.37492     15.73204      8.56668        -0.023079      0.016739      0.125888
      4.37492     11.53683      8.56668        -0.038325     -0.000617      0.104108
     -4.18099     15.73204      8.56668        -0.042812     -0.003609      0.105053
     -4.18099     11.53683      8.56668        -0.044901     -0.003766      0.103572
      3.21673     13.64844      6.98460        -0.015617     -0.047489     -0.036375
      3.20245      9.43922      6.98460         0.047678      0.014994     -0.040462
     -5.35346     13.63443      6.98460         0.050267      0.003900     -0.039407
      3.20245     17.82964      6.98460         0.043930      0.018266     -0.045848
     -3.20245      7.34162      3.47527        -0.047338      0.006799      0.027664
      5.35346     11.53683      3.47527        -0.062494     -0.009004      0.038109
     -3.20245     15.73204      3.47527        -0.049714      0.000888      0.041613
     -3.20245     11.53683      3.47527        -0.047200      0.002793      0.037914
     -1.07550     22.02485      8.70521         0.056184     -0.004016      0.045410
     -1.07550     17.82964      8.70521         0.045755     -0.001594      0.038965
     -1.07550     13.63443      8.70521         0.056234     -0.003658      0.037482
     -1.07550      9.43922      8.70521         0.056093      0.009156      0.036932
      1.07550     15.73204      1.75466        -0.051929     -0.000577     -0.042516
      1.07550     11.53683      1.75466        -0.048059      0.000099     -0.035401
      1.07550      7.34162      1.75466        -0.050415     -0.001647     -0.042048
      1.07550      3.14641      1.75466        -0.050032      0.002114     -0.044562
 -----------------------------------------------------------------------------------
    total drift:                                0.001244      0.000003     -0.000399
```

## Frequencies at the wave vectors that the supercell holds, in THz

(0.250, 0.500, 0.500): 0.95 0.95 1.16 1.16 1.22 1.22 1.41 1.41 1.70 1.70 1.98 1.98 2.01 2.01 2.34 2.34 2.40 2.40 2.70 2.70 2.98 2.98 3.06 3.06 3.30 3.30 3.56 3.56 3.72 3.72 3.87 3.87 4.67 4.67 5.07 5.07

(0.500, 0.000, 0.000): 1.08 1.08 1.25 1.25 1.30 1.30 1.38 1.38 1.69 1.69 1.89 1.89 2.07 2.07 2.19 2.19 2.49 2.49 2.72 2.72 3.01 3.01 3.03 3.03 3.22 3.22 3.36 3.36 3.66 3.66 4.26 4.26 4.56 4.56 4.76 4.76

Further known sources of error: the mesh of k-points or wave vectors.
